# Thermoelectric transport: SbWS4F, polymorph S7

The nominal charges in SbWS4F are Sb +3, W +6, S -2 and F -1.

Seebeck coefficient from the bands alone at 300 K, by net doping, for S7 with a gap of 2.48 eV, in μV/K (VASP, r²SCAN without spin–orbit coupling; BoltzTraP2; ± is the largest change with a tenth of the k-points left out)
| State | Carriers | 10¹⁸ per cm³ | 10¹⁹ | 10²⁰ | 10¹⁹, with the rate following the density of states |
| --- | --- | --- | --- | --- | --- |
| S7 | holes | +623 | +425 ± 1 | +229 | +386 |
| S7 | electrons | −495 | −298 ± 1 | −124 | −260 |

No power factor or zT
Neither is given for holes and electrons, since their scattering wasn't calculated.
